# A search under pressure: Hg2Ge3Ru3Pb4F44

DFT here is VASP in r²SCAN+rVV10.

GePbF6 at 5 GPa, as DFT relaxed it:
R-3; a 6.896, b 6.896, c 6.716, α 90.0, β 90.0, γ 120.0
Ge 3b 0.000 0.000 0.500
Pb 3a 0.000 0.000 0.000
F 18f 0.171 0.232 0.661
Ge has 6 F at 1.80 Å; Pb has 12 F at 2.63–2.69 Å.

VASP's OSZICAR for GePbF6 at 5 GPa, and the stress from its OUTCAR, to which the script adds a correction for the finite basis (the Pulay stress):
       N       E                     dE             d eps       ncg     rms          rms(c)
DAV:   1    -0.107577201564E+03   -0.10758E+03   -0.11537E+00  3416   0.180E+01    0.134E+00
DAV:   2    -0.107571874705E+03    0.53269E-02   -0.15105E-01  4240   0.408E+00    0.179E+00
DAV:   3    -0.107572538439E+03   -0.66373E-03   -0.14865E-02  4240   0.106E+00    0.144E+00
DAV:   4    -0.107572579125E+03   -0.40685E-04   -0.26093E-03  4664   0.659E-01    0.257E-01
DAV:   5    -0.107572540319E+03    0.38806E-04   -0.10223E-03  4864   0.296E-01    0.554E-02
DAV:   6    -0.107572558415E+03   -0.18096E-04   -0.18230E-04  4016   0.110E-01    0.543E-02
DAV:   7    -0.107572562206E+03   -0.37915E-05   -0.93056E-06  3000   0.379E-02    0.251E-02
DAV:   8    -0.107572561777E+03    0.42976E-06   -0.22881E-06  1944   0.366E-02
   1 F= -.10757256E+03 E0= -.10757256E+03  d E =-.309221E-30
  in kB      45.98791    45.98791    46.01830     0.00001     0.00000     0.00000
  external pressure =       46.00 kB  Pullay stress =        0.00 kB

HgGeF6 at 5 GPa, as DFT relaxed it:
Iba2; a 8.941, b 9.030, c 8.952, α 90.0, β 90.0, γ 90.0
Hg 8c 0.472 0.718 0.061
Ge 8c 0.258 0.981 0.781
F 8c 0.404 0.901 0.216
F 8c 0.874 0.581 0.928
F 8c 0.193 0.135 0.888
F 8c 0.361 0.462 0.125
F 8c 0.399 0.632 0.340
F 8c 0.188 0.331 0.658
Hg has 7 F at 2.24–2.59 Å; Ge has 6 F at 1.77–1.83 Å.

VASP's OSZICAR for HgGeF6 at 5 GPa, and the stress from its OUTCAR, to which the script adds a correction for the finite basis (the Pulay stress):
       N       E                     dE             d eps       ncg     rms          rms(c)
DAV:   1    -0.388937531846E+03   -0.38894E+03   -0.59051E+00 10200   0.233E+01    0.468E+00
DAV:   2    -0.388898095364E+03    0.39436E-01   -0.47029E-01 11088   0.646E+00    0.245E+00
DAV:   3    -0.388897218347E+03    0.87702E-03   -0.12753E-01 10656   0.246E+00    0.118E+00
DAV:   4    -0.388899071765E+03   -0.18534E-02   -0.32464E-02 11592   0.115E+00    0.114E+00
DAV:   5    -0.388899690169E+03   -0.61840E-03   -0.15739E-03 10664   0.908E-01    0.272E-01
DAV:   6    -0.388898937880E+03    0.75229E-03   -0.37543E-03 10848   0.536E-01    0.107E-01
DAV:   7    -0.388898976651E+03   -0.38771E-04   -0.38085E-04 10480   0.936E-02    0.977E-02
DAV:   8    -0.388898976018E+03    0.63296E-06   -0.23254E-05  5952   0.327E-02
   1 F= -.38889898E+03 E0= -.38889898E+03  d E =-.601214E-23
  in kB      46.86469    47.24765    47.87517     0.00000    -0.00000    -0.00000
  external pressure =       47.33 kB  Pullay stress =        0.00 kB

PbF4 at 5 GPa, as DFT relaxed it:
P21/c; a 4.856, b 8.785, c 6.718, α 90.0, β 126.3, γ 90.0
Pb 4e 0.852 0.691 0.962
F 4e 0.317 0.816 0.252
F 4e 0.707 0.873 0.100
F 4e 0.714 0.054 0.415
F 4e 0.925 0.880 0.797
Pb has 8 F at 2.10–2.22 Å.

VASP's OSZICAR for PbF4 at 5 GPa, and the stress from its OUTCAR, to which the script adds a correction for the finite basis (the Pulay stress):
       N       E                     dE             d eps       ncg     rms          rms(c)
DAV:   1    -0.308624979829E+03   -0.30862E+03   -0.30118E+00  6624   0.195E+01    0.155E+00
DAV:   2    -0.308616662128E+03    0.83177E-02   -0.38050E-01  9152   0.549E+00    0.775E-01
DAV:   3    -0.308617489274E+03   -0.82715E-03   -0.37032E-02  8600   0.155E+00    0.360E-01
DAV:   4    -0.308618126044E+03   -0.63677E-03   -0.53103E-03  6984   0.105E+00    0.143E-01
DAV:   5    -0.308618274377E+03   -0.14833E-03   -0.72255E-04  9016   0.245E-01    0.268E-02
DAV:   6    -0.308618288894E+03   -0.14516E-04   -0.70903E-05  7376   0.787E-02    0.136E-02
DAV:   7    -0.308618290676E+03   -0.17820E-05   -0.52038E-06  3600   0.384E-02
   1 F= -.30861829E+03 E0= -.30861829E+03  d E =-.348927E-21
  in kB      46.61976    46.02030    46.41828     0.00000     0.00000     0.24398
  external pressure =       46.35 kB  Pullay stress =        0.00 kB

